# A shear to the peak of the stress for F1-1: Y12ZnSn4

Its self-consistent runs, the preliminary ones and those for corrections included. Energies and band edges depend on the cutoff and k-points, and different programs and functionals share no zero
| Program | Functional | Cutoff (eV) | Cell | Å³/atom | k-points | Energy (eV) | Pressure (GPa) | Largest force (eV/Å) |
| --- | --- | --- | --- | --- | --- | --- | --- | --- |
| Our DFT code | r2scan+rvv10 | 500 | Y12Zn1Sn4 | 28.722 | 27 | −73779.66462 | −0.005 | 0.0037 |
| Our DFT code | r2scan+rvv10 | 500 | Y12Zn1Sn4 | 28.722 | 60 | −73779.66636 | −0.007 | 0.0058 |
| Our DFT code | r2scan+rvv10 | 500 | Y12Zn1Sn4 | 28.722 | 76 | −73779.65729 | −0.010 | 0.0019 |
| Our DFT code | r2scan+rvv10 | 500 | Y12Zn1Sn4 | 29.009 | 76 | −73779.64246 | −0.561 | 0.0003 |
| Our DFT code | r2scan+rvv10 | 500 | Y12Zn1Sn4 | 29.009 | 76 | −73779.64007 | −0.588 | 0.0009 |
| Our DFT code | r2scan+rvv10 | 500 | Y12Zn1Sn4 | 29.009 | 76 | −73779.64314 | −0.546 | 0.0019 |
| Our DFT code | r2scan+rvv10 | 500 | Y12Zn1Sn4 | 28.722 | 76 | −73779.65194 | −0.006 | 0.0012 |
| Our DFT code | r2scan+rvv10 | 500 | Y12Zn1Sn4 | 28.722 | 76 | −73779.65229 | 0.033 | 0.0009 |
| Our DFT code | r2scan+rvv10 | 500 | Y12Zn1Sn4 | 28.717 | 76 | −73779.65733 | 0.000 | 0.0002 |
| Our DFT code | r2scan+rvv10 | 500 | Y12Zn1Sn4 | 28.701 | 76 | −73779.51687 | 0.081 | 0.0017 |
| Our DFT code | r2scan+rvv10 | 500 | Y12Zn1Sn4 | 28.748 | 76 | −73779.51742 | −0.002 | 0.0009 |
| Our DFT code | r2scan+rvv10 | 500 | Y12Zn1Sn4 | 28.790 | 76 | −73779.08153 | 0.084 | 0.0004 |
| Our DFT code | r2scan+rvv10 | 500 | Y12Zn1Sn4 | 28.840 | 76 | −73779.08179 | 0.003 | 0.0010 |
| Our DFT code | r2scan+rvv10 | 500 | Y12Zn1Sn4 | 28.931 | 76 | −73778.39852 | 0.105 | 0.0081 |
| Our DFT code | r2scan+rvv10 | 500 | Y12Zn1Sn4 | 28.995 | 76 | −73778.39769 | 0.006 | 0.0039 |
| Our DFT code | r2scan+rvv10 | 500 | Y12Zn1Sn4 | 29.147 | 76 | −73777.54240 | 0.088 | 0.0089 |
| Our DFT code | r2scan+rvv10 | 500 | Y12Zn1Sn4 | 29.210 | 76 | −73777.53872 | 0.024 | 0.0038 |
| Our DFT code | r2scan+rvv10 | 500 | Y12Zn1Sn4 | 29.234 | 76 | −73777.53774 | 0.005 | 0.0038 |
| Our DFT code | r2scan+rvv10 | 500 | Y12Zn1Sn4 | 29.465 | 76 | −73776.66282 | 0.267 | 0.0042 |
| Our DFT code | r2scan+rvv10 | 500 | Y12Zn1Sn4 | 29.725 | 76 | −73776.71646 | 0.191 | 0.0026 |
| Our DFT code | r2scan+rvv10 | 500 | Y12Zn1Sn4 | 30.096 | 76 | −73776.78669 | −0.055 | 0.0024 |
| Our DFT code | r2scan+rvv10 | 500 | Y12Zn1Sn4 | 30.245 | 76 | −73776.77822 | −0.137 | 0.0063 |
| Our DFT code | r2scan+rvv10 | 500 | Y12Zn1Sn4 | 30.096 | 76 | −73776.79817 | −0.021 | 0.0117 |
| Our DFT code | r2scan+rvv10 | 500 | Y12Zn1Sn4 | 30.067 | 76 | −73776.79377 | 0.025 | 0.0058 |
| Our DFT code | r2scan+rvv10 | 500 | Y12Zn1Sn4 | 30.080 | 76 | −73776.78506 | 0.005 | 0.0022 |
| Our DFT code | r2scan+rvv10 | 500 | Y12Zn1Sn4 | 29.115 | 76 | −73777.98142 | −0.013 | 0.0036 |
| Our DFT code | r2scan+rvv10 | 500 | Y12Zn1Sn4 | 29.350 | 76 | −73777.08983 | 0.091 | 0.0132 |
| Our DFT code | r2scan+rvv10 | 500 | Y12Zn1Sn4 | 29.443 | 76 | −73777.09244 | 0.032 | 0.0046 |
| Our DFT code | r2scan+rvv10 | 500 | Y12Zn1Sn4 | 29.523 | 76 | −73777.09512 | 0.009 | 0.0053 |
| Our DFT code | r2scan+rvv10 | 500 | Y12Zn1Sn4 | 29.562 | 76 | −73777.09800 | 0.002 | 0.0046 |
| Our DFT code | r2scan+rvv10 | 500 | Y12Zn1Sn4 | 29.175 | 76 | −73777.76156 | −0.010 | 0.0094 |
| Our DFT code | r2scan+rvv10 | 500 | Y12Zn1Sn4 | 29.399 | 76 | −73777.31128 | −0.036 | 0.0128 |
| Our DFT code | r2scan+rvv10 | 500 | Y12Zn1Sn4 | 29.363 | 76 | −73777.31412 | −0.006 | 0.0014 |
